# A search for the first reaction for S1: CaNi5Sn3

Its self-consistent runs, the preliminary ones and those for corrections included. Energies and band edges depend on the cutoff and k-points, and different programs and functionals share no zero
| Program | Functional | Cutoff (eV) | Cell | Å³/atom | k-points | Energy (eV) | Pressure (GPa) | Largest force (eV/Å) |
| --- | --- | --- | --- | --- | --- | --- | --- | --- |
| VASP | r2scan+rvv10 (spin) | 500 | Ca2Sn2 | 30.425 | 16 | −75.04416 |  | 0.0323 |
| VASP | r2scan+rvv10 | 600 | Ca2Sn2 | 29.888 | 18 | −75.06948 | −0.022 | 0.0124 |
| VASP | r2scan+rvv10 | 600 | Ca2Sn2 | 29.888 | 161 | −75.07661 | 0.008 | 0.0119 |
| VASP | r2scan+rvv10 (spin) | 500 | Ni12Sn8 | 14.870 | 10 | −347.39675 |  | 0.0632 |
| VASP | r2scan+rvv10 (spin) | 600 | Ni12Sn8 | 14.697 | 10 | −347.74503 | −0.058 | 0.0074 |
| VASP | r2scan+rvv10 | 500 | Ni12Sn8 | 14.697 | 24 | −347.37203 |  | 0.0500 |
| VASP | r2scan+rvv10 (spin) | 500 | Ni12Sn8 | 14.697 | 24 | −347.37202 |  | 0.0490 |
| VASP | r2scan+rvv10 (spin) | 500 | Ni12Sn8 | 14.697 | 24 | −347.37202 |  | 0.0489 |
| VASP | r2scan+rvv10 (spin) | 600 | Ni12Sn8 | 14.697 | 40 | −347.75356 | −0.021 | 0.0400 |
| VASP | r2scan+rvv10 (spin) | 600 | Ni12Sn8 | 14.697 | 40 | −347.75356 | −0.040 | 0.0398 |
| VASP | r2scan+rvv10 (spin) | 500 | Ca2Ni8Sn4 | 16.272 | 6 | −223.82450 |  | 0.0944 |
| VASP | r2scan+rvv10 | 600 | Ca2Ni8Sn4 | 16.051 | 9 | −224.19470 | 0.091 | 0.0124 |
| VASP | r2scan+rvv10 (spin) | 500 | Ca2Ni8Sn4 | 16.051 | 18 | −223.87950 |  | 0.0560 |
| VASP | r2scan+rvv10 | 500 | Ca2Ni8Sn4 | 16.051 | 18 | −223.87949 |  | 0.0526 |
| VASP | r2scan+rvv10 | 600 | Ca2Ni8Sn4 | 16.051 | 30 | −224.16965 | 0.117 | 0.0433 |
| VASP | r2scan+rvv10 (spin) | 500 | Ca2Ni2N2 | 14.689 | 12 | −70.75136 |  | 0.0000 |
| VASP | r2scan+rvv10 (spin) | 600 | Ca2Ni2N2 | 14.421 | 18 | −70.84264 | −0.020 | 0.0000 |
| VASP | r2scan+rvv10 (spin) | 600 | Ca2Ni2N2 | 14.415 | 18 | −70.84269 | 0.109 | 0.0000 |
| VASP | r2scan+rvv10 (spin) | 500 | Ca2Ni2N2 | 14.421 | 40 | −70.75122 |  | 0.0000 |
| VASP | r2scan+rvv10 | 500 | Ca2Ni2N2 | 14.421 | 40 | −70.75046 |  | 0.0000 |
| VASP | r2scan+rvv10 | 600 | Ca2Ni2N2 | 14.421 | 65 | −70.83318 | 0.178 | 0.0000 |
| VASP | r2scan+rvv10 (spin) | 500 | Ca7Sn3N2 | 24.134 | 9 | −184.57304 |  | 0.1822 |
| VASP | r2scan+rvv10 | 600 | Ca7Sn3N2 | 23.767 | 12 | −184.62529 | −0.007 | 0.0052 |
| VASP | r2scan+rvv10 | 600 | Ca7Sn3N2 | 23.767 | 43 | −184.61807 | −0.080 | 0.0438 |
| VASP | r2scan+rvv10 (spin) | 500 | Ni3Sn1 | 12.557 | 10 | −61.93704 |  | 0.0000 |
| VASP | r2scan+rvv10 (spin) | 600 | Ni3Sn1 | 12.435 | 14 | −61.99468 | −0.015 | 0.0000 |
| VASP | r2scan+rvv10 | 500 | Ni3Sn1 | 12.435 | 28 | −61.94406 |  | 0.0000 |
| VASP | r2scan+rvv10 (spin) | 500 | Ni3Sn1 | 12.435 | 28 | −61.94458 |  | 0.0000 |
| VASP | r2scan+rvv10 (spin) | 600 | Ni3Sn1 | 12.435 | 91 | −62.03005 | −0.352 | 0.0000 |
| VASP | r2scan+rvv10 (spin) | 600 | Ni3Sn1 | 12.435 | 91 | −62.03005 | −0.339 | 0.0000 |
| VASP | r2scan+rvv10 (spin) | 500 | Ca3Sn1N1 | 23.345 | 8 | −73.27589 |  | 0.0000 |
| VASP | r2scan+rvv10 (spin) | 600 | Ca3Sn1N1 | 23.051 | 10 | −73.31175 | −0.011 | 0.0000 |
| VASP | r2scan+rvv10 (spin) | 600 | Ca3Sn1N1 | 23.051 | 10 | −73.31175 | −0.135 | 0.0000 |
| VASP | r2scan+rvv10 | 600 | Ca3Sn1N1 | 23.051 | 28 | −73.29561 | −0.052 | 0.0000 |
